# Phonons of F1-1 in DFT: Sr3Y13Al4

Calculated with VASP (r²SCAN+rVV10) and phonopy.

## The displacements

| Run | Atom | Displacement (Å) | Energy above the undisplaced cell (meV) | Restoring force over displacement (eV/Å²) | Electronic steps |
| --- | --- | --- | --- | --- | --- |
| 1 | Al 1 | 0.0148 0.0135 −0.0000 | 0.99 | 5.015 | 93 |
| 2 | Al 1 | −0.0021 0.0000 0.0199 | 0.73 | 3.806 | 93 |
| 3 | Al 7 | 0.0148 0.0135 −0.0000 | 1.08 | 4.996 | 56 |
| 4 | Al 7 | −0.0021 0.0000 0.0199 | 0.10 | 3.782 | 53 |
| 5 | Sr 13 | 0.0148 0.0135 −0.0000 | 0.51 | 2.502 | 57 |
| 6 | Sr 13 | −0.0021 0.0000 0.0199 | 0.57 | 2.480 | 56 |
| 7 | Sr 16 | 0.0148 0.0135 −0.0000 | 0.47 | 2.452 | 74 |
| 8 | Sr 16 | −0.0021 0.0000 0.0199 | 0.28 | 1.440 | 58 |
| 9 | Y 22 | 0.0148 0.0135 −0.0000 | 1.77 | 5.228 | 81 |
| 10 | Y 22 | −0.0021 0.0000 0.0199 | 0.61 | 5.115 | 53 |
| 11 | Y 25 | 0.0148 0.0135 −0.0000 | 0.81 | 4.034 | 71 |
| 12 | Y 25 | −0.0021 0.0000 0.0199 | 0.99 | 5.053 | 31 |
| 13 | Y 28 | 0.0148 0.0135 −0.0000 | 0.86 | 5.282 | 59 |
| 14 | Y 28 | −0.0021 0.0000 0.0199 | 2.02 | 5.301 | 81 |
| 15 | Y 34 | 0.0148 0.0135 −0.0000 | 1.16 | 3.961 | 89 |
| 16 | Y 34 | −0.0021 0.0000 0.0199 | 1.32 | 4.857 | 49 |
| 17 | Y 40 | 0.0148 0.0135 −0.0000 | 1.11 | 5.261 | 76 |
| 18 | Y 40 | −0.0021 0.0000 0.0199 | 0.89 | 5.521 | 30 |
| 19 | Y 43 | 0.0148 0.0135 −0.0000 | 1.00 | 3.598 | 93 |
| 20 | Y 43 | −0.0021 0.0000 0.0199 | 1.71 | 4.204 | 59 |
| 21 | Y 46 | 0.0148 0.0135 −0.0000 | 0.54 | 4.831 | 71 |
| 22 | Y 46 | −0.0021 0.0000 0.0199 | 0.82 | 4.596 | 30 |
| 23 | Al 1 | −0.0148 −0.0135 0.0000 | 0.99 | 5.016 | 88 |
| 24 | Al 1 | 0.0021 0.0000 −0.0199 | 0.77 | 3.794 | 61 |
| 25 | Al 7 | −0.0148 −0.0135 0.0000 | 0.88 | 5.004 | 53 |
| 26 | Al 7 | 0.0021 0.0000 −0.0199 | 1.36 | 3.776 | 49 |
| 27 | Sr 13 | −0.0148 −0.0135 0.0000 | 0.48 | 2.488 | 97 |
| 28 | Sr 13 | 0.0021 0.0000 −0.0199 | 0.43 | 2.484 | 66 |
| 29 | Y 22 | −0.0148 −0.0135 0.0000 | 0.25 | 5.130 | 93 |
| 30 | Y 22 | 0.0021 0.0000 −0.0199 | 1.40 | 5.146 | 93 |
| 31 | Y 28 | −0.0148 −0.0135 0.0000 | 1.26 | 5.367 | 75 |
| 32 | Y 28 | 0.0021 0.0000 −0.0199 | 0.06 | 5.304 | 31 |
| 33 | Y 34 | −0.0148 −0.0135 0.0000 | 0.38 | 3.966 | 85 |
| 34 | Y 34 | 0.0021 0.0000 −0.0199 | 0.64 | 5.066 | 70 |
| 35 | Y 40 | −0.0148 −0.0135 0.0000 | 0.94 | 5.169 | 58 |
| 36 | Y 40 | 0.0021 0.0000 −0.0199 | 1.26 | 5.664 | 74 |
| 37 | Y 43 | −0.0148 −0.0135 0.0000 | 0.39 | 3.575 | 71 |
| 38 | Y 43 | 0.0021 0.0000 −0.0199 | −0.16 | 4.079 | 58 |
| 39 | Y 46 | −0.0148 −0.0135 0.0000 | 1.39 | 4.881 | 56 |
| 40 | Y 46 | 0.0021 0.0000 −0.0199 | 0.95 | 4.570 | 61 |
| 41 | Sr 16 | −0.0148 −0.0135 0.0000 | 0.47 | 2.452 | 88 |
| 42 | Sr 16 | 0.0021 0.0000 −0.0199 | 0.28 | 1.449 | 73 |
| 43 | Y 25 | −0.0148 −0.0135 0.0000 | 0.80 | 4.029 | 65 |
| 44 | Y 25 | 0.0021 0.0000 −0.0199 | 0.99 | 5.055 | 30 |

## The run that the report quotes

```
DAV:  68    -0.104694425791E+04    0.79078E-04   -0.48875E-05  3056   0.157E-02    0.424E-01
DAV:  69    -0.104694419594E+04    0.61977E-04   -0.43945E-05  3176   0.147E-02    0.377E-01
DAV:  70    -0.104694409847E+04    0.97468E-04   -0.10539E-04  3416   0.253E-02    0.273E-01
DAV:  71    -0.104694404990E+04    0.48571E-04   -0.88243E-05  3512   0.201E-02    0.193E-01
DAV:  72    -0.104694402330E+04    0.26594E-04   -0.62916E-05  3472   0.188E-02    0.110E-01
DAV:  73    -0.104694401239E+04    0.10911E-04   -0.66393E-05  3448   0.160E-02    0.706E-02
DAV:  74    -0.104694401154E+04    0.85624E-06   -0.15669E-05  2840   0.585E-03
   1 F= -.10469440E+04 E0= -.10467733E+04  d E =-.341490E+00
```

```
  FREE ENERGIE OF THE ION-ELECTRON SYSTEM (eV)
  ---------------------------------------------------
  free  energy   TOTEN  =     -1046.94401154 eV

  energy  without entropy=    -1046.60252149  energy(sigma->0) =    -1046.77326651
 POSITION                                       TOTAL-FORCE (eV/Angst)
 -----------------------------------------------------------------------------------
     -0.25889      3.82378     15.61200        -0.002173      0.000000      0.000764
     -6.52278      5.73567     15.62165        -0.002015     -0.000182      0.000444
     -0.25889      7.64756     15.61200        -0.002015      0.000182      0.000444
      3.76804      5.73567     10.89263         0.002198     -0.000072     -0.001666
     -2.49585      7.64756     10.90228         0.002198      0.000072     -0.001666
     -2.49585      3.82378     10.90228        -0.002049      0.000000      0.006578
      1.53861      5.73567      6.20750         0.007139      0.010485      0.030214
     -4.72528      7.64756      6.21715         0.007139     -0.010485      0.030214
     -4.72528      3.82378      6.21715        -0.001423      0.000000      0.032785
      1.97054      3.82378     20.29713         0.003803      0.000000     -0.033549
     -4.29335      5.73567     20.30678         0.003693      0.000157     -0.033679
      1.97054      7.64757     20.29713         0.003693     -0.000157     -0.033679
      3.28354      5.73567      1.97816         0.001100      0.000830     -0.007232
     -2.98035      7.64756      1.98781         0.001100     -0.000830     -0.007232
     -2.98035      3.82378      1.98781         0.002198      0.000000     -0.002514
      0.00000      9.55946      0.00000         0.000018      0.000000     -0.000077
      0.00000      5.73567      0.00000         0.000226     -0.000269     -0.000455
     -0.00000      1.91189      0.00000         0.000226      0.000269     -0.000455
      0.22562      3.82378     24.52647        -0.000742      0.000000      0.006732
     -6.03827      5.73567     24.53612        -0.000684     -0.000150      0.006343
      0.22562      7.64757     24.52647        -0.000684      0.000150      0.006343
     -2.46515      9.55946     16.64499        -0.042441     -0.000000      0.019571
     -2.46515      5.73567     16.64499        -0.042619     -0.000004      0.019515
     -2.46515      1.91189     16.64499        -0.042619      0.000004      0.019515
     -1.37737      9.55946     13.25714        -0.000631      0.000000      0.000028
     -1.37737      5.73567     13.25714        -0.000793     -0.000145     -0.000036
     -1.37737      1.91189     13.25714        -0.000793      0.000145     -0.000036
      1.94792      5.73567     14.60071         0.015427     -0.001399     -0.042282
     -4.31597      7.64756     14.61036         0.015427      0.001399     -0.042282
     -4.31597      3.82378     14.61036         0.016444      0.000000     -0.041481
      1.56124      3.82378     11.90391        -0.011430      0.000000      0.047840
     -4.70266      5.73567     11.91356        -0.014475     -0.000971      0.041901
      1.56124      7.64756     11.90391        -0.014475      0.000971      0.041901
      2.64999      3.82378      8.53294        -0.027496     -0.000000     -0.023748
     -3.61390      5.73567      8.54259        -0.020377     -0.004012     -0.025345
      2.64999      7.64757      8.53294        -0.020377      0.004012     -0.025345
     -0.28959      5.73567      9.86928         0.040791     -0.017499     -0.043155
     -0.28959      1.91189      9.86928         0.040791      0.017499     -0.043155
     -0.28959      9.55945      9.86928         0.043922      0.000000     -0.019618
     -0.70837      3.82378      7.14244        -0.022443      0.000000      0.130446
     -6.97432      5.73567      7.17198        -0.007890     -0.002471      0.019686
     -0.71043      7.64756      7.16233        -0.007890      0.002471      0.019686
      0.40963      3.82378      3.91482        -0.013094     -0.000000     -0.079487
     -5.85426      5.73567      3.92447        -0.021219      0.001243     -0.050654
      0.40963      7.64756      3.91482        -0.021219     -0.001243     -0.050654
     -2.53142      9.55945      5.12649         0.023343      0.000000      0.002672
     -2.53142      5.73567      5.12649         0.015021      0.010922     -0.014033
     -2.53142      1.91189      5.12649         0.015021     -0.010922     -0.014033
      3.09953      5.73567     22.58980         0.021425      0.000168      0.050006
     -3.16437      7.64756     22.59945         0.021425     -0.000168      0.050006
     -3.16437      3.82378     22.59945         0.021807     -0.000000      0.049849
     -0.22331      5.73567     21.38779        -0.025817     -0.000002     -0.002199
     -0.22331      1.91189     21.38779        -0.025817      0.000002     -0.002199
     -0.22331      9.55945     21.38779        -0.025843      0.000000     -0.002166
      4.21959      5.73567     19.34230         0.007906      0.000163     -0.020404
     -2.04430      7.64756     19.35195         0.007906     -0.000163     -0.020404
     -2.04430      3.82378     19.35195         0.007918      0.000000     -0.020641
      0.85916      5.73567     17.97168         0.023978     -0.000063      0.024077
     -5.40473      7.64756     17.98133         0.023978      0.000063      0.024077
     -5.40473      3.82378     17.98133         0.024278      0.000000      0.023923
 -----------------------------------------------------------------------------------
    total drift:                               -0.001501      0.000000      0.004498
```

## Frequencies at the wave vectors that the supercell holds, in THz

(−0.333, −0.333, 0.000): 0.89 1.22 1.25 1.44 1.63 1.67 1.81 1.97 2.07 2.19 2.19 2.29 2.37 2.56 2.58 2.71 2.74 2.85 2.89 2.93 3.00 3.07 3.10 3.11 3.25 3.28 3.30 3.34 3.38 3.41 3.44 3.53 3.64 3.69 3.74 3.88 3.98 4.00 4.05 4.17 4.23 4.32 4.42 4.56 4.77 4.81 4.93 4.96 5.86 5.99 6.15 6.16 7.14 7.15 7.31 7.32 7.53 7.59 7.64 7.68
